# A search under pressure: KRbNb3TlO9

DFT here is VASP in r²SCAN+rVV10.

S17 at 10 GPa, as DFT relaxed it:
Pmn21; a 5.625, b 11.829, c 5.636, α 90.0, β 90.0, γ 90.0
K 2a 0.000 0.499 0.615
Rb 2a 0.500 0.168 0.116
Nb 2a 0.000 0.664 0.102
Nb 2a 0.500 0.000 0.602
Nb 2a 0.000 0.335 0.101
Tl 2a 0.500 0.831 0.113
O 2a 0.500 0.832 0.632
O 4b 0.248 0.662 0.878
O 2a 0.500 0.168 0.628
O 4b 0.750 0.000 0.379
O 2a 0.000 0.500 0.133
O 4b 0.251 0.339 0.880
Rb has 12 O at 2.75–2.88 Å; K has 12 O at 2.72–2.92 Å; Nb has 6 O at 1.88–2.10 Å; Tl has 12 O at 2.71–2.93 Å.

VASP's OSZICAR for S17 at 10 GPa, and the stress from its OUTCAR, to which the script adds a correction for the finite basis (the Pulay stress):
       N       E                     dE             d eps       ncg     rms          rms(c)
DAV:   1    -0.494044112669E+03   -0.49404E+03   -0.18361E+01 10016   0.228E+01    0.550E+01
DAV:   2    -0.491091173481E+03    0.29529E+01   -0.10191E+01  9984   0.213E+01    0.295E+01
DAV:   3    -0.491125695973E+03   -0.34522E-01   -0.14242E+00 10848   0.759E+00    0.159E+01
DAV:   4    -0.491127419738E+03   -0.17238E-02   -0.17272E-01 11096   0.263E+00    0.610E+00
DAV:   5    -0.491115055730E+03    0.12364E-01   -0.49770E-02 11400   0.142E+00    0.247E+00
DAV:   6    -0.491114444454E+03    0.61128E-03   -0.11202E-02 11760   0.592E-01    0.164E+00
DAV:   7    -0.491114259168E+03    0.18529E-03   -0.39030E-03 11252   0.408E-01    0.553E-01
DAV:   8    -0.491114262422E+03   -0.32533E-05   -0.89452E-04 11072   0.170E-01    0.821E-01
DAV:   9    -0.491114246558E+03    0.15864E-04   -0.29816E-04 11252   0.873E-02    0.221E-01
DAV:  10    -0.491114239461E+03    0.70963E-05   -0.54984E-05  8016   0.480E-02
   1 F= -.49111424E+03 E0= -.49111424E+03  d E =-.140351E-97
  in kB      97.43555    96.33952    96.90554     0.00000     0.00000     0.00000
  external pressure =       96.89 kB  Pullay stress =        0.00 kB

S1518 at 10 GPa, as DFT relaxed it:
P1; a 6.879, b 6.882, c 8.898, α 75.0, β 75.0, γ 69.9
K 0.669 0.668 0.827
K 0.837 0.835 0.161
Rb 0.172 0.171 0.827
Rb 0.006 0.005 0.494
Nb 0.831 0.327 0.160
Nb 0.333 0.825 0.160
Nb 0.164 0.661 0.829
Nb 0.666 0.159 0.829
Nb 0.500 0.991 0.495
Nb 0.996 0.495 0.495
Tl 0.335 0.333 0.161
Tl 0.501 0.499 0.495
O 0.679 0.173 0.326
O 0.170 0.682 0.326
O 0.428 0.927 0.326
O 0.924 0.431 0.326
O 0.093 0.096 0.159
O 0.259 0.261 0.495
O 0.004 0.515 0.993
O 0.513 0.006 0.993
O 0.761 0.260 0.993
O 0.258 0.764 0.993
O 0.427 0.429 0.828
O 0.597 0.599 0.156
O 0.344 0.844 0.662
O 0.842 0.346 0.662
O 0.086 0.596 0.663
O 0.594 0.089 0.663
O 0.762 0.764 0.494
O 0.926 0.928 0.830
Rb has 12 O at 2.73–2.90 Å; K has 12 O at 2.70–2.93 Å; Nb has 6 O at 1.88–2.12 Å; Tl has 12 O at 2.71–2.96 Å.

VASP's OSZICAR for S1518 at 10 GPa, and the stress from its OUTCAR, to which the script adds a correction for the finite basis (the Pulay stress):
       N       E                     dE             d eps       ncg     rms          rms(c)
DAV:   1    -0.494944520926E+03   -0.49494E+03   -0.23207E+01 13887   0.245E+01    0.570E+01
DAV:   2    -0.491029455725E+03    0.39151E+01   -0.13969E+01 14320   0.241E+01    0.302E+01
DAV:   3    -0.491077995750E+03   -0.48540E-01   -0.15643E+00 14581   0.790E+00    0.180E+01
DAV:   4    -0.491089896552E+03   -0.11901E-01   -0.19746E-01 15744   0.297E+00    0.602E+00
DAV:   5    -0.491073290763E+03    0.16606E-01   -0.72131E-02 15987   0.166E+00    0.156E+00
DAV:   6    -0.491073434647E+03   -0.14388E-03   -0.11263E-02 16560   0.696E-01    0.823E-01
DAV:   7    -0.491073438219E+03   -0.35723E-05   -0.30480E-03 16471   0.364E-01    0.387E-01
DAV:   8    -0.491073469731E+03   -0.31512E-04   -0.56295E-04 16408   0.135E-01    0.409E-01
DAV:   9    -0.491073460933E+03    0.87973E-05   -0.23669E-04 15920   0.777E-02    0.210E-01
DAV:  10    -0.491073457985E+03    0.29487E-05   -0.59117E-05 10928   0.529E-02
   1 F= -.49107346E+03 E0= -.49107346E+03  d E =-.305378E-73
  in kB      96.92172    97.69020    95.93348    -0.98369    -0.01129    -0.02190
  external pressure =       96.85 kB  Pullay stress =        0.00 kB

S1326 at 10 GPa, as DFT relaxed it:
P1; a 6.881, b 6.881, c 8.904, α 74.9, β 74.9, γ 69.8
K 0.210 0.739 0.557
K 0.042 0.572 0.223
Rb 0.376 0.906 0.890
Rb 0.543 0.072 0.223
Nb 0.219 0.244 0.556
Nb 0.049 0.079 0.224
Nb 0.883 0.914 0.891
Nb 0.719 0.744 0.556
Nb 0.548 0.580 0.225
Nb 0.381 0.415 0.890
Tl 0.711 0.240 0.558
Tl 0.877 0.407 0.891
O 0.282 0.320 0.722
O 0.041 0.060 0.722
O 0.284 0.813 0.226
O 0.875 0.892 0.389
O 0.121 0.148 0.390
O 0.785 0.314 0.225
O 0.957 0.975 0.058
O 0.705 0.731 0.059
O 0.951 0.481 0.553
O 0.530 0.570 0.722
O 0.791 0.812 0.722
O 0.449 0.979 0.555
O 0.618 0.651 0.390
O 0.363 0.405 0.389
O 0.617 0.145 0.892
O 0.203 0.234 0.059
O 0.446 0.486 0.058
O 0.117 0.646 0.891
Rb has 12 O at 2.72–2.92 Å; K has 12 O at 2.70–2.93 Å; Nb has 6 O at 1.88–2.12 Å; Tl has 12 O at 2.70–2.96 Å.

VASP's OSZICAR for S1326 at 10 GPa, and the stress from its OUTCAR, to which the script adds a correction for the finite basis (the Pulay stress):
       N       E                     dE             d eps       ncg     rms          rms(c)
DAV:   1    -0.493372122327E+03   -0.49337E+03   -0.14665E+01 14310   0.203E+01    0.525E+01
DAV:   2    -0.491074789176E+03    0.22973E+01   -0.75594E+00 14910   0.193E+01    0.287E+01
DAV:   3    -0.491101521064E+03   -0.26732E-01   -0.99949E-01 15265   0.645E+00    0.132E+01
DAV:   4    -0.491091582204E+03    0.99389E-02   -0.10946E-01 16150   0.238E+00    0.609E+00
DAV:   5    -0.491089660373E+03    0.19218E-02   -0.26797E-02 16795   0.943E-01    0.309E+00
DAV:   6    -0.491089660608E+03   -0.23516E-06   -0.13750E-02 16520   0.873E-01    0.200E+00
DAV:   7    -0.491088747032E+03    0.91358E-03   -0.53723E-03 16425   0.484E-01    0.449E-01
DAV:   8    -0.491088725573E+03    0.21459E-04   -0.10147E-03 16720   0.161E-01    0.342E-01
DAV:   9    -0.491088721234E+03    0.43384E-05   -0.25020E-04 16900   0.119E-01    0.242E-01
DAV:  10    -0.491088698825E+03    0.22410E-04   -0.72596E-05 13100   0.741E-02    0.932E-02
DAV:  11    -0.491088701332E+03   -0.25075E-05   -0.18947E-05  8150   0.275E-02
   1 F= -.49108870E+03 E0= -.49108870E+03  d E =-.242029E-49
  in kB      96.36368    96.58259    96.00422    -0.28447    -0.09903    -0.17392
  external pressure =       96.32 kB  Pullay stress =        0.00 kB

NbTlO3 at 10 GPa, as DFT relaxed it:
R3m; a 5.646, b 5.646, c 6.926, α 90.0, β 90.0, γ 120.0
Nb 3a 0.333 0.667 0.694
Tl 3a 0.333 0.667 0.183
O 9b 0.001 0.500 0.499
Nb has 6 O at 1.90–2.11 Å; Tl has 12 O at 2.73–2.93 Å.

VASP's OSZICAR for NbTlO3 at 10 GPa, and the stress from its OUTCAR, to which the script adds a correction for the finite basis (the Pulay stress):
       N       E                     dE             d eps       ncg     rms          rms(c)
DAV:   1    -0.107375899162E+03   -0.10738E+03   -0.17557E+00  4128   0.990E+00    0.154E+01
DAV:   2    -0.107302755450E+03    0.73144E-01   -0.56017E-01  5168   0.486E+00    0.722E+00
DAV:   3    -0.107303645943E+03   -0.89049E-03   -0.13450E-01  4288   0.276E+00    0.907E-01
DAV:   4    -0.107296110131E+03    0.75358E-02   -0.33385E-02  5104   0.111E+00    0.985E-01
DAV:   5    -0.107296441817E+03   -0.33169E-03   -0.13672E-03  4384   0.303E-01    0.712E-01
DAV:   6    -0.107296394895E+03    0.46922E-04   -0.20606E-04  4528   0.190E-01    0.935E-02
DAV:   7    -0.107296395540E+03   -0.64526E-06   -0.16047E-05  4864   0.229E-02    0.136E-02
DAV:   8    -0.107296394643E+03    0.89684E-06   -0.53450E-07  2960   0.671E-03
   1 F= -.10729639E+03 E0= -.10729639E+03  d E =-.504758E-42
  in kB      96.32142    96.32142    96.23530     0.00000     0.00000     0.00000
  external pressure =       96.29 kB  Pullay stress =        0.00 kB

KNbO3 at 10 GPa, as DFT relaxed it:
R3m; a 5.558, b 5.558, c 6.815, α 90.0, β 90.0, γ 120.0
K 3a 0.333 0.667 0.649
Nb 3a 0.333 0.667 0.158
O 9b 0.668 0.834 0.307
K has 12 O at 2.73–2.84 Å; Nb has 6 O at 1.91–2.03 Å.

VASP's OSZICAR for KNbO3 at 10 GPa, and the stress from its OUTCAR, to which the script adds a correction for the finite basis (the Pulay stress):
       N       E                     dE             d eps       ncg     rms          rms(c)
DAV:   1    -0.655525829552E+02   -0.65553E+02   -0.10664E+00  3312   0.738E+00    0.145E+01
DAV:   2    -0.654833482859E+02    0.69235E-01   -0.22000E-01  5088   0.445E+00    0.729E+00
DAV:   3    -0.654836465296E+02   -0.29824E-03   -0.39638E-02  4528   0.176E+00    0.976E-01
DAV:   4    -0.654799391161E+02    0.37074E-02   -0.79231E-03  5120   0.769E-01    0.929E-01
DAV:   5    -0.654801509681E+02   -0.21185E-03   -0.64605E-04  3872   0.143E-01    0.487E-01
DAV:   6    -0.654801451271E+02    0.58411E-05   -0.91277E-05  4480   0.673E-02    0.598E-02
DAV:   7    -0.654801454594E+02   -0.33232E-06   -0.84144E-06  4624   0.170E-02
   1 F= -.65480145E+02 E0= -.65480145E+02  d E =-.278838E-35
  in kB      96.46764    96.46764    96.24226     0.00000     0.00000     0.00000
  external pressure =       96.39 kB  Pullay stress =        0.00 kB

RbNbO3 at 10 GPa, as DFT relaxed it:
R3m; a 5.628, b 5.628, c 6.903, α 90.0, β 90.0, γ 120.0
Rb 3a 0.333 0.667 0.655
Nb 3a 0.333 0.667 0.167
O 9b 0.167 0.334 0.312
Rb has 12 O at 2.77–2.87 Å; Nb has 6 O at 1.90–2.09 Å.

VASP's OSZICAR for RbNbO3 at 10 GPa, and the stress from its OUTCAR, to which the script adds a correction for the finite basis (the Pulay stress):
       N       E                     dE             d eps       ncg     rms          rms(c)
DAV:   1    -0.728201655771E+02   -0.72820E+02   -0.92376E-01  3520   0.613E+00    0.155E+01
DAV:   2    -0.728013496249E+02    0.18816E-01   -0.96849E-02  6096   0.244E+00    0.691E+00
DAV:   3    -0.728020274573E+02   -0.67783E-03   -0.22373E-02  4560   0.127E+00    0.179E+00
DAV:   4    -0.727993401895E+02    0.26873E-02   -0.56793E-03  5024   0.628E-01    0.999E-01
DAV:   5    -0.727994900805E+02   -0.14989E-03   -0.48486E-04  4160   0.136E-01    0.340E-01
DAV:   6    -0.727994942293E+02   -0.41488E-05   -0.42177E-05  5936   0.416E-02    0.712E-02
DAV:   7    -0.727994942745E+02   -0.45149E-07   -0.51471E-07  3280   0.403E-03
   1 F= -.72799494E+02 E0= -.72799494E+02  d E =-.833496E-65
  in kB      96.54661    96.54661    96.40719    -0.00000     0.00000     0.00000
  external pressure =       96.50 kB  Pullay stress =        0.00 kB
